# The study of a defect in HSE06 for S9: Ra2HoIn2I13

Its self-consistent runs, the preliminary ones and those for corrections included. Energies and band edges depend on the cutoff and k-points, and different programs and functionals share no zero. A gap that is reported also takes in k-points off these meshes
| Program | Functional | Cutoff (eV) | Cell | Å³/atom | k-points | Energy (eV) | Band edges on its mesh (eV) | Pressure (GPa) | Largest force (eV/Å) |
| --- | --- | --- | --- | --- | --- | --- | --- | --- | --- |
| VASP | r2scan (4f in the core) | 600 | Ra4Ho2In4I26 | 47.094 | 6 | −1099.74433 |  | 0.473 | 0.0382 |
| VASP | r2scan (4f in the core) | 600 | Ra4Ho2In4I26 | 47.094 | 20 | −1099.74622 |  | 0.474 | 0.0387 |
| VASP | r2scan (4f in the core) | 600 | Ra4Ho2In4I26 | 47.094 | 20 | −1099.74620 |  | 0.467 | 0.0368 |
| Our DFT code | hse06 (4f in the core) | 500 | Ra4Ho2In4I26 | 47.094 | 3 | −246858.54318 | 3.5961 6.7654 |  |  |
| VASP | r2scan (4f in the core) | 600 | Ra4Ho2In4I26 | 47.094 | 10 | −1099.74629 |  | 0.476 | 0.0389 |
| VASP | r2scan (4f in the core) | 330 | Ra4Ho2In4I26 | 47.094 | 10 | −1099.56411 |  | 0.398 | 0.0349 |
| VASP | r2scan+rvv10 (4f in the core) | 330 | Ra4Ho2In4I26 | 47.094 | 10 | −1089.37198 |  | −0.110 | 0.0299 |
| VASP | hse06 (4f in the core) | 330 | Ra4Ho2In4I26 | 47.094 | 1 | −125.70586 |  |  |  |
| Our DFT code | hse06 (4f in the core) | 500 | Ra4Ho2In4I26 | 47.094 | 1 | −246858.34490 | 3.5891 6.7729 |  |  |
| Our DFT code | pbesol (4f in the core) | 500 | Ra4Ho2In4I26 | 47.094 | 6 | −292304.16907 | 3.9882 6.0846 | −0.434 | 0.1919 |
| Our DFT code | pbesol (4f in the core) | 500 | Ra4Ho2In4I26 | 47.094 | 20 | −292304.17223 | 3.9880 6.0846 | −0.435 | 0.1914 |
| Our DFT code | pbesol (4f in the core) | 500 | Ra4Ho2In4I26 | 47.094 | 20 | −292304.17223 | 3.9880 6.0846 |  |  |
| Our DFT code | pbesol (4f in the core) | 500 | Ra4Ho2In4I26 | 47.094 | 7 | −292304.17162 | 3.9676 6.0846 |  |  |

Its other runs
| Program | Run | Functional | Cutoff or basis | Atoms | k-mesh | Charge | Energy (eV) | Levels round the gap (eV) |
| --- | --- | --- | --- | --- | --- | --- | --- | --- |
| VASP | supercell | pbesol | 300 eV | 72 | one point |  | −225.63561 | 1.051 1.061 3.321 3.329 |
| VASP | supercell | pbesol | 300 eV | 72 | one point | +1 | −224.25347 | 1.059 1.146 2.216 2.784 |
| VASP | supercell | pbesol | 300 eV | 72 | one point | +1 | −224.18059 | 1.059 1.090 2.026 3.036 |
| VASP | supercell | pbesol | 300 eV | 72 | one point | +1 | −224.16897 | 1.072 1.092 2.003 3.020 |
| VASP | supercell | pbesol | 300 eV | 72 | one point | -1 | −220.73517 | 1.061 1.208 3.204 3.270 |
| VASP | supercell | pbesol | 300 eV | 72 | one point | -1 | −220.73458 | 1.054 1.230 3.202 3.267 |
| VASP | supercell | pbesol | 300 eV | 72 | one point | -1 | −220.73724 | 1.057 1.201 3.206 3.264 |
| VASP | supercell | pbesol | 300 eV | 72 | one point | -1 | −220.73431 | 1.069 1.199 3.198 3.267 |
| VASP | supercell | pbesol | 300 eV | 72 | one point | -1 | −220.73565 | 1.057 1.226 3.205 3.271 |
| VASP | supercell | pbesol | 300 eV | 72 | one point | -1 | −220.73306 | 1.055 1.201 3.208 3.263 |
| VASP | supercell | pbesol | 300 eV | 72 | one point |  | −222.26924 | 1.065 1.712 3.074 3.288; 1.024 1.067 1.936 3.093 |
| VASP | supercell | pbesol | 300 eV | 72 | one point |  | −222.27260 | 1.073 1.708 3.074 3.284; 1.017 1.075 1.932 3.094 |
| VASP | supercell | pbesol | 300 eV | 72 | one point |  | −222.27068 | 1.062 1.728 3.071 3.288; 1.025 1.063 1.952 3.091 |
| VASP | supercell | r2scan+rvv10 | 330 eV | 72 | one point |  | −2178.74674 | 1.045 1.048 3.726 3.729 |
| VASP | supercell | r2scan+rvv10 | 330 eV | 72 | one point | +1 | −2133.46963 | 1.067 1.169 2.449 3.123 |
| VASP | supercell | r2scan+rvv10 | 330 eV | 72 | one point | -1 | −2129.95268 | 1.070 1.185 3.618 3.671 |
| VASP | supercell | r2scan+rvv10 | 330 eV | 72 | one point |  | −2131.44792 | 1.075 1.643 3.477 3.677; 1.026 1.076 2.123 3.503 |
| VASP | supercell | pbesol | 300 eV | 72 | one point |  | −225.63011 | 1.050 1.062 3.325 3.335 |
| VASP | supercell | hse06 | 330 eV | 72 | one point | +1 | −250.21394 | 0.680 0.796 2.610 3.302 |
| VASP | supercell | hse06 | 330 eV | 72 | one point |  | −251.68662 | 0.654 0.656 3.932 3.946 |
| VASP | supercell | hse06 | 330 eV | 72 | one point |  | −248.13158 | 0.675 1.380 3.682 3.904; 0.633 0.676 2.233 3.707 |
| VASP | supercell | hse06 | 330 eV | 72 | one point | -1 | −246.67603 | 0.669 0.864 3.840 3.885 |
